# Searches of neighbouring compositions: KRb3Ca6Au2F18

DFT here is VASP in r²SCAN+rVV10. “The potential” is a learned interatomic potential.

KRbAu2F6, as DFT relaxed it:
Cc; a 3.853, b 26.154, c 6.888, α 90.0, β 95.5, γ 90.0
K 4a 0.462 0.038 0.842
Rb 4a 0.235 0.301 0.163
Au 4a 0.090 0.154 0.148
Au 4a 0.460 0.414 0.883
F 4a 0.921 0.023 0.565
F 4a 0.767 0.293 0.458
F 4a 0.569 0.059 0.212
F 4a 0.693 0.297 0.858
F 4a 0.975 0.108 0.929
F 4a 0.837 0.388 0.066
K has 8 F at 2.60–2.75 Å; Rb has 8 F at 2.75–3.10 Å; Au has 3 F at 1.95–2.07 Å; Au–Au contacts of 2.50 Å.

The relaxation of KRbAu2F6 on the coarser k-mesh, printed by the script:
step   energy/eV  volume/Å³  force/(eV/Å)  pressure/GPa  cycles
   1  -318.26245    361.267        0.4295         1.287      11
   2  -318.25689     354.08        0.4385         1.909      20
   3  -318.32263    358.417        0.0384        -0.049      16
   4  -318.32442    356.582        0.0416         0.019      18
   5  -318.32657    356.637        0.0377        -0.072      16
   6  -318.33078    356.609        0.0325        -0.085      15
   7   -318.3411    356.635        0.1001        -0.345      21
   8  -318.34422    356.243         0.235        -0.733      18
   9  -318.35172     355.84        0.0427        -0.189      18
  10  -318.35828    353.958         0.122        -0.246      13
  11  -318.35878    350.292        0.3034        -0.471      37
  12  -318.36634    350.856        0.1177        -0.114      13
  13  -318.36627    346.976        0.2751        -0.307      24
  14  -318.37261    347.765        0.1218        -0.077      16
  15  -318.37518    347.667        0.0706          0.02      16
  16  -318.37817    346.021        0.0619         0.114      14
  17  -318.37949    345.665         0.047          0.02      16
  18  -318.37929    344.886        0.0607        -0.085      20
  19  -318.38001    345.468        0.0146        -0.025      16

VASP's OSZICAR for KRbAu2F6, on the final 6×4×2 k-mesh:
       N       E                     dE             d eps       ncg     rms          rms(c)
DAV:   1    -0.318491169116E+03   -0.31849E+03   -0.69697E+00 11052   0.205E+01    0.850E+01
DAV:   2    -0.318420751169E+03    0.70418E-01   -0.10519E+00 11194   0.118E+01    0.504E+01
DAV:   3    -0.318378727560E+03    0.42024E-01   -0.24518E-01 11996   0.473E+00    0.351E+00
DAV:   4    -0.318376821786E+03    0.19058E-02   -0.41832E-02 11808   0.260E+00    0.742E-01
DAV:   5    -0.318376952780E+03   -0.13099E-03   -0.14206E-02 12292   0.986E-01    0.426E-01
DAV:   6    -0.318377033946E+03   -0.81166E-04   -0.32125E-03 12054   0.520E-01    0.239E-01
DAV:   7    -0.318377097123E+03   -0.63177E-04   -0.11103E-03 12276   0.226E-01    0.265E-01
DAV:   8    -0.318377125348E+03   -0.28225E-04   -0.42176E-04 11956   0.130E-01    0.215E-01
DAV:   9    -0.318377135188E+03   -0.98399E-05   -0.14209E-04 11172   0.738E-02    0.343E-02
DAV:  10    -0.318377137581E+03   -0.23926E-05   -0.42967E-05  5908   0.498E-02
   1 F= -.31837714E+03 E0= -.31837714E+03  d E =-.390692E-30

RbCaAuF6, as DFT relaxed it:
P21; a 6.413, b 4.257, c 10.245, α 90.0, β 92.3, γ 90.0
Rb 2a 0.336 0.587 0.185
Ca 2a 0.237 0.084 0.499
Au 2a 0.836 0.088 0.179
F 2a 0.485 0.767 0.604
F 2a 0.923 0.430 0.071
F 2a 0.893 0.586 0.730
F 2a 0.569 0.087 0.086
F 2a 0.885 0.087 0.543
F 2a 0.254 0.233 0.719
Rb has 9 F at 2.75–3.18 Å; Ca has 7 F at 2.25–2.46 Å; Au has 4 F at 1.92–1.94 Å.

The relaxation of RbCaAuF6 on the coarser k-mesh, printed by the script:
step   energy/eV  volume/Å³  force/(eV/Å)  pressure/GPa  cycles
   1   -235.7956    283.244        0.4684         0.923      12
   2  -235.79608     277.61        0.4793         1.684      14
   3  -235.83523    279.838        0.0369          0.08      17
   4  -235.83707    279.889        0.0302        -0.073      18
   5  -235.83838    279.486         0.015        -0.035      17

VASP's OSZICAR for RbCaAuF6, on the final 6×4×3 k-mesh:
       N       E                     dE             d eps       ncg     rms          rms(c)
DAV:   1    -0.236215562743E+03   -0.23622E+03   -0.60159E+00 10960   0.326E+01    0.618E+01
DAV:   2    -0.235911311432E+03    0.30425E+00   -0.14753E+00 10472   0.182E+01    0.364E+01
DAV:   3    -0.235854739739E+03    0.56572E-01   -0.56797E-01 10592   0.672E+00    0.320E+00
DAV:   4    -0.235845581093E+03    0.91586E-02   -0.10802E-01 10216   0.430E+00    0.139E+00
DAV:   5    -0.235840312022E+03    0.52691E-02   -0.25887E-02 11304   0.120E+00    0.355E-01
DAV:   6    -0.235839243062E+03    0.10690E-02   -0.58238E-03 11640   0.667E-01    0.756E-01
DAV:   7    -0.235838587322E+03    0.65574E-03   -0.20768E-03 11032   0.451E-01    0.219E-01
DAV:   8    -0.235838394889E+03    0.19243E-03   -0.91188E-04 11160   0.295E-01    0.172E-01
DAV:   9    -0.235838396580E+03   -0.16907E-05   -0.40770E-04 11424   0.161E-01    0.224E-02
DAV:  10    -0.235838401274E+03   -0.46945E-05   -0.72119E-05  9872   0.630E-02    0.714E-02
DAV:  11    -0.235838401467E+03   -0.19325E-06   -0.17715E-05  5896   0.373E-02
   1 F= -.23583840E+03 E0= -.23583840E+03  d E =-.998238E-12

RbAu2F5, as DFT relaxed it:
Pcca; a 9.684, b 6.206, c 9.228, α 90.0, β 90.0, γ 90.0
Rb 4d 0.750 0.000 0.959
Au 8f 0.587 0.498 0.653
F 4e 0.250 0.500 0.504
F 8f 0.984 0.224 0.083
F 8f 0.340 0.228 0.282
Rb has 10 F at 2.77–3.12 Å; Au has 3 F at 1.94–2.14 Å; Au–Au contacts of 2.46 Å.

The relaxation of RbAu2F5 on the coarser k-mesh, printed by the script:
step   energy/eV  volume/Å³  force/(eV/Å)  pressure/GPa  cycles
   1  -566.94404    564.057        0.4152         1.662      11
   2   -566.9493     552.85        0.4203         2.199      16
   3  -567.08014    552.046        0.1035         0.239      14
   4  -567.09634    554.863        0.0446        -0.068      12
   5  -567.10115    556.949        0.0442        -0.246      13
   6  -567.10518     555.44        0.0688        -0.167      12
   7   -567.1066    556.445        0.0242        -0.189      29
   8  -567.10735    554.646        0.0241         0.071      18

VASP's OSZICAR for RbAu2F5, on the final 4×3×3 k-mesh:
       N       E                     dE             d eps       ncg     rms          rms(c)
DAV:   1    -0.567133788404E+03   -0.56713E+03   -0.88087E+00  8422   0.199E+01    0.589E+01
DAV:   2    -0.567121244040E+03    0.12544E-01   -0.75766E-01  9544   0.622E+00    0.390E+01
DAV:   3    -0.567115771373E+03    0.54727E-02   -0.29366E-01  9171   0.302E+00    0.206E+01
DAV:   4    -0.567102249245E+03    0.13522E-01   -0.66496E-02  9536   0.115E+00    0.358E+00
DAV:   5    -0.567102820828E+03   -0.57158E-03   -0.12648E-02  8991   0.743E-01    0.201E+00
DAV:   6    -0.567103099489E+03   -0.27866E-03   -0.48740E-03  9648   0.394E-01    0.496E-01
DAV:   7    -0.567103251077E+03   -0.15159E-03   -0.13897E-03  9623   0.220E-01    0.445E-01
DAV:   8    -0.567103296865E+03   -0.45788E-04   -0.37553E-04  7976   0.878E-02    0.431E-01
DAV:   9    -0.567103337131E+03   -0.40266E-04   -0.18320E-04  5752   0.689E-02    0.450E-01
DAV:  10    -0.567103330481E+03    0.66507E-05   -0.56365E-05  4288   0.459E-02
   1 F= -.56710333E+03 E0= -.56710333E+03  d E =-.106456E-29

CaAu2F6, as DFT relaxed it:
P-1; a 5.846, b 7.808, c 11.838, α 96.0, β 100.9, γ 101.7
Ca 2i 0.015 0.528 0.733
Ca 2i 0.032 0.041 0.760
Au 2i 0.607 0.749 0.928
Au 2i 0.323 0.719 0.061
Au 2i 0.426 0.800 0.610
Au 2i 0.662 0.742 0.462
F 2i 0.249 0.824 0.748
F 2i 0.900 0.727 0.350
F 2i 0.577 0.812 0.196
F 2i 0.410 0.539 0.825
F 2i 0.375 0.589 0.359
F 2i 0.197 0.574 0.570
F 2i 0.072 0.711 0.164
F 2i 0.803 0.783 0.795
F 2i 0.057 0.628 0.929
F 2i 0.950 0.875 0.572
F 2i 0.357 0.969 0.345
F 2i 0.199 0.044 0.964
Ca has 8 F at 2.28–2.66 Å; Au has 3 F at 1.93–2.12 Å; Au–Au contacts of 2.48–2.49 Å.

The relaxation of CaAu2F6 on the coarser k-mesh, printed by the script:
step   energy/eV  volume/Å³  force/(eV/Å)  pressure/GPa  cycles
   1  -586.07289    526.026         0.481         1.599       8
   2  -586.08887    515.533        0.4852         2.279      13
   3  -586.20429    511.019        0.1884         1.141      11
   4  -586.23716    517.389        0.0817        -0.144      14
   5  -586.24781    514.546        0.1204        -0.202      11
   6  -586.25116    513.862        0.0556        -0.136      12
   7  -586.25214    513.862        0.0139        -0.071      13

VASP's OSZICAR for CaAu2F6, on the final 4×3×2 k-mesh:
       N       E                     dE             d eps       ncg     rms          rms(c)
DAV:   1    -0.586284940332E+03   -0.58628E+03   -0.78443E+00 10896   0.187E+01    0.123E+01
DAV:   2    -0.586250314241E+03    0.34626E-01   -0.49098E-01 11016   0.645E+00    0.690E+00
DAV:   3    -0.586254479502E+03   -0.41653E-02   -0.11261E-01 11800   0.210E+00    0.215E+00
DAV:   4    -0.586254318487E+03    0.16101E-03   -0.11395E-02 11912   0.111E+00    0.310E-01
DAV:   5    -0.586253907866E+03    0.41062E-03   -0.17081E-03 11512   0.502E-01    0.222E-01
DAV:   6    -0.586253928933E+03   -0.21068E-04   -0.63084E-04 11024   0.146E-01    0.774E-02
DAV:   7    -0.586253935657E+03   -0.67232E-05   -0.63823E-05  6856   0.117E-01
   1 F= -.58625394E+03 E0= -.58625394E+03  d E =-.607869E-12

RbAuF4, as DFT relaxed it:
I4/mcm; a 6.042, b 6.042, c 12.011, α 90.0, β 90.0, γ 90.0
Rb 4a 0.500 0.500 0.250
Au 4d 0.500 0.000 0.500
F 16l 0.161 0.339 0.113
Rb has 8 F at 2.80 Å; Au has 4 F at 1.93 Å.

The relaxation of RbAuF4 on the coarser k-mesh, printed by the script:
step   energy/eV  volume/Å³  force/(eV/Å)  pressure/GPa  cycles
   1  -176.40883    227.817        0.0092        -0.753      11
   2  -176.42503    223.288        0.0048        -0.277      21
   3  -176.43381    219.284        0.0125         0.098      18
   4  -176.43439    219.239        0.0066         0.026      21

VASP's OSZICAR for RbAuF4, on the final 4×4×4 k-mesh:
       N       E                     dE             d eps       ncg     rms          rms(c)
DAV:   1    -0.176455778142E+03   -0.17646E+03   -0.25040E+00  3068   0.157E+01    0.202E+01
DAV:   2    -0.176437645343E+03    0.18133E-01   -0.23169E-01  3816   0.586E+00    0.156E+01
DAV:   3    -0.176445170831E+03   -0.75255E-02   -0.11490E-01  3628   0.299E+00    0.183E+01
DAV:   4    -0.176435840889E+03    0.93299E-02   -0.48757E-02  3720   0.162E+00    0.912E-01
DAV:   5    -0.176436668038E+03   -0.82715E-03   -0.77327E-03  3704   0.633E-01    0.871E-01
DAV:   6    -0.176436895767E+03   -0.22773E-03   -0.26091E-03  3824   0.222E-01    0.117E+00
DAV:   7    -0.176436915233E+03   -0.19466E-04   -0.46164E-04  3564   0.128E-01    0.623E-01
DAV:   8    -0.176436919871E+03   -0.46379E-05   -0.56721E-05  2752   0.420E-02    0.354E-01
DAV:   9    -0.176436930797E+03   -0.10926E-04   -0.56287E-05  2524   0.378E-02    0.283E-01
DAV:  10    -0.176436927370E+03    0.34271E-05   -0.10283E-05  1904   0.255E-02
   1 F= -.17643693E+03 E0= -.17643693E+03  d E =-.303684E-20

Au3F8, as DFT relaxed it:
P21/c; a 5.126, b 10.652, c 7.642, α 90.0, β 132.1, γ 90.0
Au 4e 0.731 0.319 0.046
Au 2b 0.500 0.000 0.000
F 4e 0.626 0.478 0.893
F 4e 0.962 0.901 0.142
F 4e 0.857 0.345 0.702
F 4e 0.424 0.269 0.251
Au has 4 F at 1.92–2.16 Å.

The relaxation of Au3F8 on the coarser k-mesh, printed by the script:
step   energy/eV  volume/Å³  force/(eV/Å)  pressure/GPa  cycles
   1  -365.99343    337.036        0.1444        -1.691      22
   2  -366.07007    330.326        0.1604        -1.379      12
   3  -366.14504    323.681        0.1338        -1.112      13
   4  -366.21986    315.363        0.0675         -0.58      14
   5  -366.24334    307.229         0.069        -0.183      14
   6  -366.24844    307.026        0.0226         0.131      12
   7  -366.24904    309.718        0.0185        -0.049      14

VASP's OSZICAR for Au3F8, on the final 5×4×2 k-mesh:
       N       E                     dE             d eps       ncg     rms          rms(c)
DAV:   1     0.666544978055E+04    0.66654E+04   -0.11673E+05 13376   0.241E+03
DAV:   2     0.825386914001E+03   -0.58401E+04   -0.54771E+04 12336   0.125E+03
DAV:   3    -0.347902185268E+03   -0.11733E+04   -0.11169E+04 23428   0.682E+02
DAV:   4    -0.492323167248E+03   -0.14442E+03   -0.13989E+03 23000   0.291E+02
DAV:   5    -0.504831257821E+03   -0.12508E+02   -0.12345E+02 24528   0.837E+01
DAV:   6    -0.505397919766E+03   -0.56666E+00   -0.56131E+00 23048   0.183E+01    0.631E+01
DAV:   7    -0.373942746235E+03    0.13146E+03   -0.60346E+01 22088   0.803E+01    0.436E+01
DAV:   8    -0.366210528640E+03    0.77322E+01   -0.26831E+01 24640   0.486E+01    0.432E+01
DAV:   9    -0.366599349952E+03   -0.38882E+00   -0.21435E+00 23320   0.938E+00    0.417E+01
DAV:  10    -0.366317526353E+03    0.28182E+00   -0.16094E+00 21808   0.140E+01    0.186E+01
DAV:  11    -0.366277779291E+03    0.39747E-01   -0.79507E-01 23384   0.780E+00    0.602E+00
DAV:  12    -0.366256569653E+03    0.21210E-01   -0.20507E-01 23888   0.314E+00    0.347E+00
DAV:  13    -0.366251028456E+03    0.55412E-02   -0.23374E-02 24264   0.130E+00    0.245E+00
DAV:  14    -0.366246589944E+03    0.44385E-02   -0.19381E-02 22176   0.120E+00    0.149E+00
DAV:  15    -0.366252150533E+03   -0.55606E-02   -0.13775E-02 21720   0.705E-01    0.451E-01
DAV:  16    -0.366252667439E+03   -0.51691E-03   -0.16122E-03 22432   0.413E-01    0.310E-01
DAV:  17    -0.366252900835E+03   -0.23340E-03   -0.25968E-04 23520   0.125E-01    0.147E-01
DAV:  18    -0.366252945161E+03   -0.44326E-04   -0.12705E-04 21304   0.127E-01    0.542E-02
DAV:  19    -0.366252943554E+03    0.16074E-05   -0.88934E-06  8560   0.550E-02
   1 F= -.36625294E+03 E0= -.36625294E+03  d E =-.607306E-86  mag=     2.0003

CaAu2F8, as DFT relaxed it:
P4/mcc; a 5.681, b 5.681, c 10.481, α 90.0, β 90.0, γ 90.0
Ca 2a 0.000 0.000 0.250
Au 4e 0.500 0.000 0.000
F 16n 0.691 0.848 0.629
Ca has 8 F at 2.33 Å; Au has 4 F at 1.93 Å.

The relaxation of CaAu2F8 on the coarser k-mesh, printed by the script:
step   energy/eV  volume/Å³  force/(eV/Å)  pressure/GPa  cycles
   1  -311.44616    353.785        0.0695         -0.86      10
   2   -311.4762    346.752        0.0739        -0.473      22
   3  -311.49446    338.278        0.0072         0.028      13

VASP's OSZICAR for CaAu2F8, on the final 4×4×2 k-mesh:
       N       E                     dE             d eps       ncg     rms          rms(c)
DAV:   1    -0.311476144057E+03   -0.31148E+03   -0.46169E+00  4772   0.210E+01    0.110E+01
DAV:   2    -0.311492093938E+03   -0.15950E-01   -0.32834E-01  5848   0.464E+00    0.589E+00
DAV:   3    -0.311495656584E+03   -0.35626E-02   -0.26810E-02  5696   0.110E+00    0.143E+00
DAV:   4    -0.311496176412E+03   -0.51983E-03   -0.24989E-03  5832   0.583E-01    0.140E-01
DAV:   5    -0.311496164684E+03    0.11728E-04   -0.22628E-04  5828   0.188E-01    0.745E-02
DAV:   6    -0.311496181979E+03   -0.17295E-04   -0.64496E-05  4496   0.548E-02    0.272E-02
DAV:   7    -0.311496188070E+03   -0.60918E-05   -0.70517E-06  2528   0.430E-02
   1 F= -.31149619E+03 E0= -.31149619E+03  d E =-.582715E-11

KAuF5, as DFT relaxed it:
P-1; a 5.462, b 5.499, c 8.437, α 104.0, β 99.7, γ 111.0
K 2i 0.454 0.740 0.200
Au 1a 0.000 0.000 0.000
Au 1g 0.000 0.500 0.500
F 2i 0.390 0.169 0.107
F 2i 0.305 0.812 0.502
F 2i 0.238 0.333 0.560
F 2i 0.960 0.320 0.265
F 2i 0.067 0.284 0.894
K has 10 F at 2.61–3.09 Å; Au has 4 or 6 F at 1.91–1.94 Å.

The relaxation of KAuF5 on the coarser k-mesh, printed by the script:
step   energy/eV  volume/Å³  force/(eV/Å)  pressure/GPa  cycles
   1  -168.28412    227.311        0.1286        -0.691       8
   2   -168.2979    222.795        0.1275         -0.28      12
   3  -168.31841    219.501        0.2117        -0.288      13
   4  -168.32121    220.016         0.081          0.22      11
   5  -168.32271    220.185        0.0216         0.074      11
   6  -168.32294    220.255        0.0222        -0.034      11
   7  -168.32315    220.158        0.0089        -0.014      10

VASP's OSZICAR for KAuF5, on the final 5×5×3 k-mesh:
       N       E                     dE             d eps       ncg     rms          rms(c)
DAV:   1    -0.168332526351E+03   -0.16833E+03   -0.25345E+00  8464   0.197E+01    0.796E+00
DAV:   2    -0.168319743253E+03    0.12783E-01   -0.23419E-01 11848   0.711E+00    0.347E+00
DAV:   3    -0.168322165440E+03   -0.24222E-02   -0.22893E-02 10792   0.157E+00    0.169E+00
DAV:   4    -0.168322454824E+03   -0.28938E-03   -0.28684E-03 11632   0.573E-01    0.315E-01
DAV:   5    -0.168322455651E+03   -0.82709E-06   -0.25384E-04 10656   0.188E-01    0.219E-01
DAV:   6    -0.168322487218E+03   -0.31567E-04   -0.21797E-04 10768   0.155E-01    0.446E-02
DAV:   7    -0.168322483242E+03    0.39762E-05   -0.14653E-05  6640   0.672E-02
   1 F= -.16832248E+03 E0= -.16832248E+03  d E =-.137995E-33

K4Au3F12, as DFT relaxed it:
Im-3; a 9.132, b 9.132, c 9.132, α 90.0, β 90.0, γ 90.0
K 8c 0.250 0.250 0.250
Au 6b 0.000 0.500 0.000
F 24g 0.155 0.000 0.652
K has 6 F at 2.60 Å; Au has 4 F at 1.98 Å.

The relaxation of K4Au3F12 on the coarser k-mesh, printed by the script:
step   energy/eV  volume/Å³  force/(eV/Å)  pressure/GPa  cycles
   1  -252.38181    389.512        0.5028         0.868      23
   2  -252.39645    381.773        0.5068         1.371      15
   3  -252.46656    380.766        0.0597        -0.184      12
   4  -252.46768    380.734        0.0042        -0.016      14

VASP's OSZICAR for K4Au3F12, on the final 5×5×5 k-mesh:
       N       E                     dE             d eps       ncg     rms          rms(c)
DAV:   1     0.443991982833E+04    0.44399E+04   -0.84790E+04  5512   0.192E+03
DAV:   2     0.731792500129E+03   -0.37081E+04   -0.35270E+04  6544   0.988E+02
DAV:   3    -0.216514793965E+03   -0.94831E+03   -0.90201E+03  9632   0.543E+02
DAV:   4    -0.346906648635E+03   -0.13039E+03   -0.12639E+03  9512   0.274E+02
DAV:   5    -0.358435497391E+03   -0.11529E+02   -0.11208E+02  9920   0.725E+01
DAV:   6    -0.359395930042E+03   -0.96043E+00   -0.93522E+00  9168   0.192E+01    0.493E+01
DAV:   7    -0.257433269504E+03    0.10196E+03   -0.63131E+01  8432   0.628E+01    0.330E+01
DAV:   8    -0.252112118408E+03    0.53212E+01   -0.21277E+01  9768   0.390E+01    0.328E+01
DAV:   9    -0.252373826350E+03   -0.26171E+00   -0.15994E+00  9020   0.805E+00    0.308E+01
DAV:  10    -0.252437312618E+03   -0.63486E-01   -0.14864E+00  7760   0.120E+01    0.789E+00
DAV:  11    -0.252475662219E+03   -0.38350E-01   -0.46628E-01  9330   0.742E+00    0.369E+00
DAV:  12    -0.252487972497E+03   -0.12310E-01   -0.64771E-02  8464   0.365E+00    0.113E+00
DAV:  13    -0.252494421726E+03   -0.64492E-02   -0.12955E-02  9246   0.103E+00    0.101E+00
DAV:  14    -0.252503366872E+03   -0.89451E-02   -0.14323E-02  7296   0.725E-01    0.370E-01
DAV:  15    -0.252503315064E+03    0.51808E-04   -0.10619E-03  9144   0.292E-01    0.277E-01
DAV:  16    -0.252504366775E+03   -0.10517E-02   -0.69319E-04  7296   0.198E-01    0.694E-02
DAV:  17    -0.252504709924E+03   -0.34315E-03   -0.14360E-04  7584   0.770E-02    0.650E-02
DAV:  18    -0.252505218689E+03   -0.50877E-03   -0.15593E-04  5968   0.638E-02    0.461E-02
DAV:  19    -0.252505445824E+03   -0.22713E-03   -0.14038E-04  6808   0.583E-02    0.158E-02
DAV:  20    -0.252505486719E+03   -0.40895E-04   -0.24442E-05  5376   0.295E-02    0.118E-02
DAV:  21    -0.252505495255E+03   -0.85367E-05   -0.13183E-05  5096   0.220E-02    0.145E-02
DAV:  22    -0.252505499584E+03   -0.43283E-05   -0.36236E-06  4152   0.193E-02
   1 F= -.25250550E+03 E0= -.25246768E+03  d E =-.756335E-01  mag=     1.0001

KAu2F7, as DFT relaxed it:
C2/c; a 10.398, b 9.027, c 7.178, α 90.0, β 108.1, γ 90.0
K 4e 0.000 0.332 0.750
Au 8f 0.679 0.415 0.858
F 8f 0.403 0.583 0.559
F 8f 0.143 0.506 0.033
F 8f 0.237 0.243 0.716
F 4e 0.000 0.813 0.750
K has 8 F at 2.63–2.87 Å; Au has 4 F at 1.91–2.00 Å.

The relaxation of KAu2F7 on the coarser k-mesh, printed by the script:
step   energy/eV  volume/Å³  force/(eV/Å)  pressure/GPa  cycles
   1   -285.4458    333.412        0.1313        -0.789       9
   2  -285.47022    326.785        0.1405        -0.411      12
   3   -285.5071    321.652        0.0799         -0.11      12
   4  -285.53357      319.7        0.0636        -0.163      11
   5  -285.55166    317.219        0.1168        -0.273      11
   6   -285.5607    316.493        0.0728        -0.152      12
   7  -285.56577    315.938        0.0785        -0.167      11
   8  -285.57038    316.471        0.0661        -0.014      12
   9  -285.57549    317.859        0.0897         0.019      12
  10  -285.58101    318.901         0.138         0.136      12
  11  -285.58763    320.147         0.173         0.153      12
  12   -285.5956    321.222        0.1993         0.173      12
  13  -285.60688    322.495        0.2062          0.13      12
  14  -285.61854    323.656        0.1947         0.043      12
  15  -285.62823    324.556        0.1743        -0.094      11
  16  -285.63746    325.274        0.2302         -0.15      10
  17  -285.64321    324.414        0.1443        -0.309      10
  18  -285.65069    322.148        0.0965        -0.024      10
  19  -285.65388     319.71        0.0856         0.134      10
  20   -285.6577    319.729        0.0865         0.111      12
  21  -285.65884     320.45        0.0201        -0.043      13
  22  -285.65922    320.123         0.018        -0.062      12

VASP's OSZICAR for KAu2F7, on the final 4×4×4 k-mesh:
       N       E                     dE             d eps       ncg     rms          rms(c)
DAV:   1    -0.285660907930E+03   -0.28566E+03   -0.43607E+00  9686   0.210E+01    0.125E+01
DAV:   2    -0.285656563619E+03    0.43443E-02   -0.24901E-01 11200   0.591E+00    0.644E+00
DAV:   3    -0.285658475867E+03   -0.19122E-02   -0.29513E-02 10387   0.156E+00    0.201E+00
DAV:   4    -0.285659058906E+03   -0.58304E-03   -0.32918E-03 11248   0.530E-01    0.253E-01
DAV:   5    -0.285659039150E+03    0.19756E-04   -0.51143E-04 10632   0.270E-01    0.122E-01
DAV:   6    -0.285659090015E+03   -0.50865E-04   -0.95801E-05  9504   0.798E-02    0.576E-02
DAV:   7    -0.285659091820E+03   -0.18047E-05   -0.61311E-06  4664   0.389E-02
   1 F= -.28565909E+03 E0= -.28565909E+03  d E =-.106965E-59

Rb4Au3F12, as DFT relaxed it:
Im-3; a 9.530, b 9.530, c 9.530, α 90.0, β 90.0, γ 90.0
Rb 8c 0.250 0.250 0.250
Au 6b 0.000 0.500 0.000
F 24g 0.148 0.000 0.646
Rb has 6 F at 2.76 Å; Au has 4 F at 1.98 Å.

The relaxation of Rb4Au3F12 on the coarser k-mesh, printed by the script:
step   energy/eV  volume/Å³  force/(eV/Å)  pressure/GPa  cycles
   1  -282.87696    440.641         0.504         0.898      25
   2  -282.88722    431.887        0.4995         1.308      25
   3  -282.95394    433.215        0.0674        -0.196      17
   4  -282.95532    432.759        0.0035         -0.02      23

VASP's OSZICAR for Rb4Au3F12, on the final 5×5×5 k-mesh:
       N       E                     dE             d eps       ncg     rms          rms(c)
DAV:   1     0.314723194267E+04    0.31472E+04   -0.93152E+04  5624   0.185E+03
DAV:   2     0.315018009018E+03   -0.28322E+04   -0.26228E+04  6432   0.939E+02
DAV:   3    -0.323078513481E+03   -0.63810E+03   -0.61878E+03  9688   0.469E+02
DAV:   4    -0.381083205764E+03   -0.58005E+02   -0.56753E+02  9584   0.196E+02
DAV:   5    -0.387251757555E+03   -0.61686E+01   -0.60988E+01  9968   0.522E+01
DAV:   6    -0.388506908125E+03   -0.12552E+01   -0.12502E+01  9824   0.160E+01    0.212E+02
DAV:   7    -0.287777501183E+03    0.10073E+03   -0.65334E+01  9032   0.661E+01    0.582E+01
DAV:   8    -0.283289787779E+03    0.44877E+01   -0.13523E+01  9848   0.296E+01    0.433E+01
DAV:   9    -0.283136855910E+03    0.15293E+00   -0.19695E+00  9968   0.961E+00    0.445E+01
DAV:  10    -0.283102005742E+03    0.34850E-01   -0.31860E-01  9032   0.426E+00    0.305E+01
DAV:  11    -0.282939855551E+03    0.16215E+00   -0.97491E-01  8024   0.683E+00    0.321E+01
DAV:  12    -0.282974073512E+03   -0.34218E-01   -0.84897E-01  9600   0.783E+00    0.220E+01
DAV:  13    -0.282966877492E+03    0.71960E-02   -0.51933E-01  8912   0.642E+00    0.253E+01
DAV:  14    -0.282984941483E+03   -0.18064E-01   -0.10241E-01  8520   0.194E+00    0.942E+00
DAV:  15    -0.282986152745E+03   -0.12113E-02   -0.87485E-03  8600   0.508E-01    0.657E+00
DAV:  16    -0.282988961400E+03   -0.28087E-02   -0.15735E-02  7520   0.380E-01    0.561E+00
DAV:  17    -0.282993184636E+03   -0.42232E-02   -0.18188E-02  8504   0.382E-01    0.127E+01
DAV:  18    -0.282991082271E+03    0.21024E-02   -0.13708E-02  9096   0.425E-01    0.641E+00
DAV:  19    -0.282991110235E+03   -0.27964E-04   -0.49343E-03  8792   0.241E-01    0.326E+00
DAV:  20    -0.282991398688E+03   -0.28845E-03   -0.40420E-03  9072   0.166E-01    0.920E-01
DAV:  21    -0.282991618883E+03   -0.22020E-03   -0.84015E-04  8192   0.149E-01    0.295E-01
DAV:  22    -0.282991981836E+03   -0.36295E-03   -0.14567E-04  6016   0.487E-02    0.370E-01
DAV:  23    -0.282992352007E+03   -0.37017E-03   -0.23831E-04  6664   0.547E-02    0.638E-01
DAV:  24    -0.282992455922E+03   -0.10391E-03   -0.60698E-05  6320   0.391E-02    0.561E-01
DAV:  25    -0.282992490940E+03   -0.35018E-04   -0.35902E-05  5800   0.261E-02    0.231E-01
DAV:  26    -0.282992492733E+03   -0.17932E-05   -0.17923E-05  4936   0.196E-02
   1 F= -.28299249E+03 E0= -.28295514E+03  d E =-.747143E-01  mag=     0.9997

Rb2AuF6, as DFT relaxed it:
C2/m; a 10.647, b 5.814, c 4.703, α 90.0, β 90.2, γ 90.0
Rb 4i 0.328 0.000 0.284
Au 2a 0.000 0.000 0.000
F 8j 0.075 0.242 0.230
F 4i 0.323 0.500 0.225
Rb has 12 F at 2.83–3.06 Å; Au has 6 F at 1.94–2.16 Å.

The relaxation of Rb2AuF6 on the coarser k-mesh, printed by the script:
step   energy/eV  volume/Å³  force/(eV/Å)  pressure/GPa  cycles
   1   -116.8113    148.334        0.4248        -0.336      25
   2  -116.81671    145.386          0.44         0.306      25
   3  -116.83074    145.259        0.1489         0.206      15
   4  -116.84055    145.759        0.0562        -0.081      14
   5  -116.84248     145.44        0.0288        -0.035      19
   6  -116.84269    145.562        0.0028        -0.038      21

VASP's OSZICAR for Rb2AuF6, on the final 5×5×5 k-mesh:
       N       E                     dE             d eps       ncg     rms          rms(c)
DAV:   1     0.135681779487E+04    0.13568E+04   -0.40807E+04  9020   0.182E+03
DAV:   2     0.757005574662E+02   -0.12811E+04   -0.11668E+04 10856   0.931E+02
DAV:   3    -0.150395983473E+03   -0.22610E+03   -0.22069E+03 14848   0.414E+02
DAV:   4    -0.164060371532E+03   -0.13664E+02   -0.13499E+02 14488   0.107E+02
DAV:   5    -0.165319011649E+03   -0.12586E+01   -0.12539E+01 14472   0.301E+01
DAV:   6    -0.165754526961E+03   -0.43552E+00   -0.43511E+00 16368   0.913E+00    0.451E+01
DAV:   7    -0.119919888472E+03    0.45835E+02   -0.18652E+01 14120   0.573E+01    0.267E+01
DAV:   8    -0.116696584095E+03    0.32233E+01   -0.10710E+01 16432   0.451E+01    0.320E+01
DAV:   9    -0.116875196689E+03   -0.17861E+00   -0.11252E+00 13646   0.880E+00    0.326E+01
DAV:  10    -0.116845361880E+03    0.29835E-01   -0.12662E+00 14160   0.140E+01    0.197E+01
DAV:  11    -0.116867610044E+03   -0.22248E-01   -0.15325E-01 15848   0.586E+00    0.215E+01
DAV:  12    -0.116840655878E+03    0.26954E-01   -0.16977E-01 14280   0.452E+00    0.865E+00
DAV:  13    -0.116851843993E+03   -0.11188E-01   -0.65809E-02 15208   0.221E+00    0.137E+01
DAV:  14    -0.116839947595E+03    0.11896E-01   -0.87701E-02 14532   0.217E+00    0.471E+00
DAV:  15    -0.116844337301E+03   -0.43897E-02   -0.30696E-02 15936   0.977E-01    0.826E+00
DAV:  16    -0.116843701452E+03    0.63585E-03   -0.20656E-03 13244   0.330E-01    0.571E+00
DAV:  17    -0.116843547319E+03    0.15413E-03   -0.13070E-02 15928   0.425E-01    0.210E+00
DAV:  18    -0.116843490012E+03    0.57307E-04   -0.41721E-03 14858   0.392E-01    0.165E+00
DAV:  19    -0.116843702132E+03   -0.21212E-03   -0.14724E-03 16280   0.194E-01    0.248E+00
DAV:  20    -0.116843498594E+03    0.20354E-03   -0.20959E-03 15632   0.202E-01    0.708E-01
DAV:  21    -0.116843499807E+03   -0.12134E-05   -0.35341E-04 14992   0.154E-01    0.120E-01
DAV:  22    -0.116843528512E+03   -0.28705E-04   -0.24151E-04 14528   0.793E-02    0.902E-01
DAV:  23    -0.116843502066E+03    0.26446E-04   -0.67838E-05 10122   0.506E-02    0.484E-01
DAV:  24    -0.116843502670E+03   -0.60359E-06   -0.72550E-05 10160   0.302E-02    0.281E-02
DAV:  25    -0.116843504223E+03   -0.15535E-05   -0.62737E-06  7294   0.242E-02
   1 F= -.11684350E+03 E0= -.11684350E+03  d E =-.749237E-14  mag=     1.0000

RbAu2F7, as DFT relaxed it:
C2/c; a 11.074, b 9.909, c 7.383, α 90.0, β 125.1, γ 90.0
Rb 4e 0.000 0.309 0.250
Au 8f 0.688 0.390 0.346
F 8f 0.362 0.542 0.048
F 8f 0.127 0.532 0.555
F 8f 0.762 0.736 0.259
F 4e 0.000 0.795 0.250
Rb has 10 F at 2.88–3.05 Å; Au has 4 F at 1.90–2.01 Å.

The relaxation of RbAu2F7 on the coarser k-mesh, printed by the script:
step   energy/eV  volume/Å³  force/(eV/Å)  pressure/GPa  cycles
   1  -301.14789    348.765         0.083        -0.795      11
   2  -301.17661     341.83        0.0887        -0.402      18
   3  -301.20885    336.334        0.0324        -0.162      17
   4  -301.22056     332.95        0.0513        -0.103      14
   5  -301.22521    331.266        0.0438        -0.058      17
   6  -301.22755    330.917        0.0355        -0.063      14
   7  -301.22759     331.28         0.029        -0.041      14
   8   -301.2284    331.527        0.0065        -0.022      16

VASP's OSZICAR for RbAu2F7, on the final 4×4×4 k-mesh:
       N       E                     dE             d eps       ncg     rms          rms(c)
DAV:   1    -0.301423429150E+03   -0.30142E+03   -0.74829E+00 10473   0.188E+01    0.946E+01
DAV:   2    -0.301266491175E+03    0.15694E+00   -0.95793E-01  9663   0.129E+01    0.569E+01
DAV:   3    -0.301238311734E+03    0.28179E-01   -0.55531E-01 11212   0.518E+00    0.105E+01
DAV:   4    -0.301227274549E+03    0.11037E-01   -0.80762E-02 11103   0.242E+00    0.190E+00
DAV:   5    -0.301228345198E+03   -0.10706E-02   -0.15460E-02 11538   0.108E+00    0.174E+00
DAV:   6    -0.301228291452E+03    0.53746E-04   -0.35160E-03 11438   0.573E-01    0.636E-01
DAV:   7    -0.301228391140E+03   -0.99688E-04   -0.78384E-04 11593   0.236E-01    0.215E-01
DAV:   8    -0.301228411190E+03   -0.20050E-04   -0.22717E-04 11544   0.110E-01    0.149E-01
DAV:   9    -0.301228417414E+03   -0.62239E-05   -0.61103E-05  9165   0.565E-02    0.256E-02
DAV:  10    -0.301228420556E+03   -0.31415E-05   -0.14464E-05  5296   0.314E-02
   1 F= -.30122842E+03 E0= -.30122842E+03  d E =-.728183E-59

The lowest states of the two searches for KAuF4, in the potential:
group   atoms  Å³/atom  meV/atom
I4/mcm     12    16.56       0.0
I4/mcm     12    16.56       0.0
I4/mcm     24    16.57       2.6
P4/mbm     12    16.58       5.0
P4/mbm     12    16.58       5.0
C2/c       24    16.81      10.0
C2/c       24    16.80      10.0
Pnma       24    16.79      11.5
Pnma       24    16.79      11.5
P2/m       24    16.80      11.6
P2/m       24    16.80      11.6
P-1        24    16.39      17.0

The lowest of them:
I4/mcm; a 5.920, b 5.920, c 11.342, α 90.0, β 90.0, γ 90.0
K 4a 0.500 0.500 0.250
Au 4d 0.000 0.500 0.500
F 16l 0.163 0.663 0.382
K has 8 F at 2.67 Å; Au has 4 F at 1.92 Å.

The lowest states of the two searches for RbAuF4, in the potential:
group   atoms  Å³/atom  meV/atom
I4/mcm     12    18.32       0.0
I4/mcm     12    18.33       0.0
I4/mcm     24    18.30       1.3
P4/mbm     12    18.28       2.6
P4/mbm     12    18.29       2.6
P-1        12    16.89       7.4
P-1        12    16.89       7.4
C2/m       18    18.48       8.1
C2/m       12    16.47       8.9
C2/m       12    16.47       8.9
P-1        24    16.87       8.9
P-1        24    16.87       8.9

The lowest of them:
I4/mcm; a 6.081, b 6.081, c 11.889, α 90.0, β 90.0, γ 90.0
Rb 4a 0.500 0.500 0.250
Au 4d 0.000 0.500 0.500
F 16l 0.658 0.842 0.113
Rb has 8 F at 2.81 Å; Au has 4 F at 1.92 Å.

The lowest states of the two searches for KRbAu2F6, in the potential:
group  atoms  Å³/atom  meV/atom
Cc        20    18.06       0.0
P21       20    18.20       0.0
P1        20    18.06       0.5
P1        20    18.01       0.9
P1        20    17.98       1.0
P1        20    17.98       1.2
P-1       20    17.29       6.1
P1        30    17.28       6.4
P-1       20    17.27       6.4
P-1       20    17.32       6.4
P1        30    17.30       6.6
P-1       20    17.31       6.8

The lowest of them:
Cc; a 3.950, b 27.322, c 6.721, α 90.0, β 95.1, γ 90.0
K 4a 0.582 0.040 0.842
Rb 4a 0.032 0.294 0.163
Au 4a 0.049 0.151 0.149
Au 4a 0.546 0.418 0.884
F 4a 0.060 0.022 0.566
F 4a 0.568 0.292 0.449
F 4a 0.663 0.053 0.226
F 4a 0.499 0.302 0.861
F 4a 0.089 0.105 0.934
F 4a 0.923 0.390 0.049
K has 8 F at 2.60–2.86 Å; Rb has 7 F at 2.73–2.96 Å; Au has 3 F at 1.93–2.06 Å; Au–Au contacts of 2.47 Å.

The lowest states of the two searches for CaAuF4, in the potential:
group   atoms  Å³/atom  meV/atom
P-1        12    15.48       0.0
P-1        12    14.18       2.6
P21/c      24    14.34       2.7
P1         12    14.13       5.8
P1         12    14.27       6.4
P1         24    14.88       9.1
I4/mcm     12    13.88       9.5
I4/mcm     12    13.88       9.5
P1         24    14.39      10.2
P-1        12    15.29      11.9
P1         48    13.80      12.0
P-1        24    15.57      12.2

The lowest of them:
P-1; a 4.153, b 5.813, c 8.537, α 106.5, β 98.2, γ 104.8
Ca 2i 0.243 0.354 0.119
Au 2i 0.088 0.008 0.647
F 2i 0.216 0.513 0.899
F 2i 0.334 0.236 0.359
F 2i 0.472 0.752 0.326
F 2i 0.207 0.006 0.891
Ca has 7 F at 2.23–2.39 Å; Au has 3 F at 1.93–2.07 Å; Au–Au contacts of 2.49 Å.

The lowest states of the two searches for CaAu2F6, in the potential:
group  atoms  Å³/atom  meV/atom
P-1       36    14.61       0.0
P-1       36    14.61       0.0
P-1       18    14.61       0.0
P21/c     36    16.30       6.1
C2/m      18    16.30       6.1
P-1       18    14.77       6.8
P-1       18    14.45       7.1
P-1       18    14.46       7.1
P-1       18    13.88       8.6
P-1       18    13.89       8.6
P-1        9    14.48       8.7
P-1        9    14.48       8.7

The lowest of them:
P-1; a 5.777, b 8.042, c 12.004, α 96.5, β 101.0, γ 103.1
Ca 2i 0.034 0.503 0.736
Ca 2i 0.040 0.032 0.760
Au 2i 0.602 0.757 0.932
Au 2i 0.306 0.722 0.057
Au 2i 0.425 0.787 0.613
Au 2i 0.656 0.746 0.463
F 2i 0.239 0.806 0.744
F 2i 0.881 0.741 0.347
F 2i 0.559 0.824 0.190
F 2i 0.427 0.540 0.834
F 2i 0.362 0.600 0.359
F 2i 0.208 0.559 0.575
F 2i 0.051 0.723 0.158
F 2i 0.797 0.802 0.808
F 2i 0.045 0.618 0.923
F 2i 0.949 0.877 0.572
F 2i 0.364 0.982 0.345
F 2i 0.215 0.033 0.964
Ca has 7 or 8 F at 2.25–2.46 Å; Au has 3 F at 1.91–2.08 Å; Au–Au contacts of 2.47 Å.

The lowest states of the two searches for KAu2F5, in the potential:
group  atoms  Å³/atom  meV/atom
P1        64    16.14       0.0
P1        32    16.12       0.2
I41       16    16.11       0.3
P-1       16    17.03       3.8
P-1       16    17.03       3.8
P21/c     64    17.75       4.5
Ibam      16    16.34       6.5
P21/c     32    18.27       6.9
P21/c     64    18.26       6.9
P21/c     32    16.28       8.6
C2/m       8    16.64      10.2
P21/c     32    17.02      10.9

The lowest of them:
P1; a 7.529, b 11.998, c 12.018, α 103.8, β 98.0, γ 96.1
K 0.831 0.635 0.932
K 0.771 0.505 0.246
K 0.577 0.133 0.182
K 0.021 0.009 0.999
K 0.333 0.634 0.431
K 0.270 0.513 0.747
K 0.092 0.134 0.693
K 0.523 0.010 0.498
Au 0.917 0.812 0.506
Au 0.109 0.798 0.688
Au 0.131 0.838 0.248
Au 0.787 0.525 0.590
Au 0.675 0.301 0.752
Au 0.857 0.314 0.947
Au 0.367 0.338 0.981
Au 0.524 0.026 0.825
Au 0.423 0.798 0.000
Au 0.604 0.811 0.194
Au 0.631 0.837 0.747
Au 0.284 0.525 0.090
Au 0.165 0.312 0.260
Au 0.361 0.300 0.441
Au 0.863 0.336 0.483
Au 0.018 0.024 0.328
F 0.981 0.673 0.414
F 0.057 0.942 0.778
F 0.258 0.841 0.398
F 0.654 0.553 0.453
F 0.421 0.513 0.233
F 0.016 0.826 0.091
F 0.844 0.953 0.586
F 0.712 0.675 0.139
F 0.736 0.825 0.363
F 0.716 0.676 0.693
F 0.231 0.175 0.166
F 0.768 0.454 0.014
F 0.529 0.323 0.113
F 0.368 0.009 0.681
F 0.677 0.055 0.974
F 0.694 0.336 0.347
F 0.082 0.449 0.343
F 0.407 0.149 0.364
F 0.985 0.327 0.116
F 0.414 0.178 0.883
F 0.486 0.648 0.940
F 0.505 0.947 0.262
F 0.754 0.839 0.898
F 0.138 0.547 0.955
F 0.919 0.511 0.733
F 0.509 0.822 0.591
F 0.352 0.949 0.047
F 0.168 0.651 0.611
F 0.261 0.772 0.837
F 0.216 0.676 0.192
F 0.744 0.153 0.688
F 0.331 0.451 0.527
F 0.035 0.324 0.611
F 0.865 0.012 0.183
F 0.160 0.047 0.479
F 0.211 0.343 0.842
F 0.589 0.446 0.805
F 0.960 0.176 0.892
F 0.513 0.275 0.589
F 0.898 0.171 0.390
K has 8 or 9 F at 2.59–3.14 Å; Au has 3 F at 1.91–2.10 Å; Au–Au contacts of 2.49–2.50 Å.

The lowest states of the two searches for RbAu2F5, in the potential:
group  atoms  Å³/atom  meV/atom
Pcca      32    17.63       0.0
P2/c      32    17.63       0.0
Pban      16    17.16       2.0
Pban      16    17.17       2.0
Ibam      16    17.29       5.1
Ibam      16    17.30       5.1
Cmce      32    17.77       5.3
Cmce      32    17.76       5.3
C2/m      24    17.33       9.1
P-1       24    17.46       9.9
P-1       48    17.82      10.3
C2/m       8    17.81      14.6

The lowest of them:
Pcca; a 9.900, b 5.983, c 9.523, α 90.0, β 90.0, γ 90.0
Rb 4d 0.750 0.000 0.972
Au 8f 0.588 0.503 0.660
F 4e 0.250 0.500 0.484
F 8f 0.989 0.235 0.079
F 8f 0.334 0.228 0.266
Rb has 10 F at 2.77–3.02 Å; Au has 3 F at 1.92–2.11 Å; Au–Au contacts of 2.44 Å.

The lowest states of the two searches for RbCaAuF6, in the potential:
group  atoms  Å³/atom  meV/atom
P21       18    15.74       0.0
P21       18    15.74       0.0
P1        18    15.97       0.4
P1        18    15.97       0.4
P-1       18    16.00       5.5
Cc        36    15.88       8.1
P1        36    15.91       8.7
P1        18    15.90       9.9
P-1       18    16.59      13.6
P1        18    15.63      13.6
Cmmm      18    15.40      14.8
P1        18    16.20      16.2

The lowest of them:
P21; a 6.440, b 4.251, c 10.352, α 90.0, β 92.0, γ 90.0
Rb 2a 0.349 0.083 0.186
Ca 2a 0.238 0.589 0.499
Au 2a 0.848 0.584 0.181
F 2a 0.484 0.274 0.602
F 2a 0.939 0.925 0.077
F 2a 0.886 0.081 0.730
F 2a 0.586 0.587 0.088
F 2a 0.886 0.590 0.541
F 2a 0.246 0.736 0.719
Rb has 9 F at 2.75–3.25 Å; Ca has 7 F at 2.25–2.47 Å; Au has 4 F at 1.91–1.92 Å.
